# A search for the first reaction for S7: SrSn3PbTe9

Its self-consistent runs, the preliminary ones and those for corrections included. Energies and band edges depend on the cutoff and k-points, and different programs and functionals share no zero
| Program | Functional | Cutoff (eV) | Cell | Å³/atom | k-points | Energy (eV) | Pressure (GPa) | Largest force (eV/Å) |
| --- | --- | --- | --- | --- | --- | --- | --- | --- |
| VASP | r2scan+rvv10 (spin) | 500 | Sn3Te4 | 33.362 | 5 | −175.69430 |  | 0.2524 |
| VASP | r2scan+rvv10 | 600 | Sn3Te4 | 31.983 | 8 | −175.70281 | −0.030 | 0.0099 |
| VASP | r2scan+rvv10 | 600 | Sn3Te4 | 31.983 | 30 | −175.67772 | 0.106 | 0.1061 |
| VASP | r2scan+rvv10 (spin) | 500 | Sr1Te1 | 37.792 | 8 | −48.85987 |  | 0.0000 |
| VASP | r2scan+rvv10 | 600 | Sr1Te1 | 37.225 | 8 | −48.86227 | −0.003 | 0.0000 |
| VASP | r2scan+rvv10 | 600 | Sr1Te1 | 37.225 | 20 | −48.87360 | −0.071 | 0.0000 |
| VASP | r2scan+rvv10 (spin) | 500 | Sn1Te5Pb4 | 34.786 | 4 | −377.39932 |  | 0.1101 |
| VASP | r2scan+rvv10 | 600 | Sn1Te5Pb4 | 33.585 | 4 | −377.48116 | −0.010 | 0.0070 |
| VASP | r2scan+rvv10 | 600 | Sn1Te5Pb4 | 33.585 | 14 | −377.29503 | 0.330 | 0.0281 |
| VASP | r2scan+rvv10 (spin) | 500 | O8 | 12.975 | 12 | −45.84282 |  | 0.6843 |
| VASP | r2scan+rvv10 (spin) | 600 | O8 | 16.454 | 12 | −46.56325 | 0.070 | 0.0352 |
| VASP | r2scan+rvv10 (spin) | 600 | O8 | 16.393 | 9 | −46.56359 | 0.007 | 0.0042 |
| VASP | r2scan+rvv10 | 500 | O8 | 16.393 | 9 | −40.87265 |  | 0.2181 |
| VASP | r2scan+rvv10 (spin) | 500 | O8 | 16.393 | 9 | −46.54343 |  | 0.1065 |
| VASP | r2scan+rvv10 (spin) | 500 | O8 | 16.393 | 9 | −46.54144 |  | 0.0978 |
| VASP | r2scan+rvv10 (spin) | 500 | O16 | 16.393 | 9 | −93.06973 |  | 0.0946 |
| VASP | r2scan+rvv10 (spin) | 500 | O16 | 16.393 | 10 | −93.08538 |  | 0.0902 |
| VASP | r2scan+rvv10 (spin) | 600 | O8 | 16.393 | 26 | −46.56325 | −0.108 | 0.0045 |
| VASP | r2scan+rvv10 (spin) | 500 | O8 | 12.975 | 24 | −45.84319 |  | 0.6848 |
| VASP | r2scan+rvv10 (spin) | 500 | O8 | 12.975 | 24 | −46.15198 |  | 0.6853 |
| VASP | r2scan+rvv10 (spin) | 500 | O16 | 12.975 | 22 | −92.15458 |  | 0.7489 |
| VASP | r2scan+rvv10 (spin) | 500 | Ti12O22 | 11.303 | 9 | −418.85094 |  | 0.6319 |
| VASP | r2scan+rvv10 (spin) | 600 | Ti12O22 | 11.242 | 9 | −419.09893 | 0.030 | 0.0300 |
| VASP | r2scan+rvv10 | 500 | Ti12O22 | 11.242 | 14 | −418.87487 |  | 0.2512 |
| VASP | r2scan+rvv10 (spin) | 500 | Ti12O22 | 11.242 | 14 | −418.98019 |  | 0.0710 |
| VASP | r2scan+rvv10 (spin) | 500 | Ti12O22 | 11.242 | 14 | −418.98106 |  | 0.0953 |
| VASP | r2scan+rvv10 (spin) | 500 | Ti12O22 | 11.242 | 14 | −418.98104 |  | 0.0884 |
| VASP | r2scan+rvv10 (spin) | 500 | Ti12O22 | 11.242 | 14 | −418.98105 |  | 0.0891 |
| VASP | r2scan+rvv10 (spin) | 500 | Ti12O22 | 11.242 | 14 | −418.98019 |  | 0.0706 |
| VASP | r2scan+rvv10 (spin) | 500 | Ti12O22 | 11.242 | 14 | −418.98018 |  | 0.0698 |
| VASP | r2scan+rvv10 (spin) | 500 | Ti12O22 | 11.242 | 14 | −418.95165 |  | 0.1806 |
| VASP | r2scan+rvv10 (spin) | 600 | Ti12O22 | 11.242 | 48 | −419.09691 | 0.034 | 0.0786 |
| VASP | r2scan+rvv10 (spin) | 500 | Ti4O8 | 10.222 | 16 | −146.40333 |  | 0.0331 |
| VASP | r2scan+rvv10 | 600 | Ti4O8 | 10.145 | 12 | −146.45188 | 0.024 | 0.0081 |
| VASP | r2scan+rvv10 | 600 | Ti4O8 | 10.145 | 39 | −146.45347 | 0.033 | 0.0082 |
| VASP | r2scan+rvv10 (spin) | 500 | Ti8O16 | 10.725 | 8 | −292.72990 |  | 0.1149 |
| VASP | r2scan+rvv10 | 600 | Ti8O16 | 10.644 | 8 | −292.81670 | 0.090 | 0.0225 |
| VASP | r2scan+rvv10 | 600 | Ti8O16 | 10.644 | 24 | −292.81963 | 0.086 | 0.0213 |
| VASP | r2scan+rvv10 (spin) | 500 | Ti2O4 | 10.403 | 15 | −73.14892 |  | 0.0108 |
| VASP | r2scan+rvv10 | 600 | Ti2O4 | 10.331 | 12 | −73.17050 | 0.100 | 0.0048 |
| VASP | r2scan+rvv10 | 600 | Ti2O4 | 10.331 | 42 | −73.17343 | 0.074 | 0.0068 |
| VASP | r2scan+rvv10 (spin) | 500 | Ti10O18 | 10.469 | 10 | −346.38445 |  | 0.5282 |
| VASP | r2scan+rvv10 (spin) | 600 | Ti10O18 | 10.463 | 16 | −346.55294 | −0.084 | 0.0244 |
| VASP | r2scan+rvv10 | 500 | Ti10O18 | 10.463 | 31 | −346.10403 |  | 0.3967 |
| VASP | r2scan+rvv10 (spin) | 500 | Ti10O18 | 10.463 | 31 | −346.44998 |  | 0.0352 |
| VASP | r2scan+rvv10 (spin) | 500 | Ti10O18 | 10.463 | 31 | −346.44999 |  | 0.0350 |
| VASP | r2scan+rvv10 (spin) | 500 | Ti10O18 | 10.463 | 31 | −346.35928 |  | 0.1514 |
| VASP | r2scan+rvv10 (spin) | 500 | Ti10O18 | 10.463 | 31 | −346.44999 |  | 0.0351 |
| VASP | r2scan+rvv10 (spin) | 500 | Ti10O18 | 10.463 | 31 | −346.44999 |  | 0.0343 |
| VASP | r2scan+rvv10 (spin) | 500 | Ti10O18 | 10.463 | 31 | −346.34352 |  | 0.2512 |
| VASP | r2scan+rvv10 (spin) | 600 | Ti10O18 | 10.463 | 86 | −346.55125 | −0.126 | 0.0453 |
| VASP | r2scan+rvv10 (spin) | 500 | Sr2Ti2O6 | 11.924 | 12 | −138.81966 |  | 0.0113 |
| VASP | r2scan+rvv10 | 600 | Sr2Ti2O6 | 11.824 | 6 | −138.82497 | 0.016 | 0.0024 |
| VASP | r2scan+rvv10 | 600 | Sr2Ti2O6 | 11.824 | 27 | −138.84486 | −0.047 | 0.0079 |
| VASP | r2scan+rvv10 (spin) | 500 | Sn7Te10 | 32.587 | 5 | −426.62160 |  | 0.2910 |
| VASP | r2scan+rvv10 | 600 | Sn7Te10 | 31.490 | 5 | −426.76500 | −0.048 | 0.0054 |
| VASP | r2scan+rvv10 | 600 | Sn7Te10 | 31.490 | 14 | −426.65153 | 0.007 | 0.1332 |
| VASP | r2scan+rvv10 | 600 | Sn7Te10 | 31.928 | 14 | −426.73567 | 0.035 | 0.0258 |
| VASP | r2scan+rvv10 (spin) | 500 | Sr3Ti6O15 | 12.207 | 9 | −317.57093 |  | 0.1119 |
| VASP | r2scan+rvv10 | 600 | Sr3Ti6O15 | 12.085 | 6 | −317.65972 | 0.056 | 0.0210 |
| VASP | r2scan+rvv10 | 600 | Sr3Ti6O15 | 12.085 | 29 | −317.66155 | 0.043 | 0.0216 |
| VASP | r2scan+rvv10 (spin) | 500 | Te1Pb1 | 34.995 | 8 | −81.78217 |  | 0.0000 |
| VASP | r2scan+rvv10 | 600 | Te1Pb1 | 34.299 | 8 | −81.78840 | 0.060 | 0.0000 |
| VASP | r2scan+rvv10 | 600 | Te1Pb1 | 34.299 | 20 | −81.79851 | 0.003 | 0.0000 |
| VASP | r2scan+rvv10 (spin) | 500 | Sn4Te5 | 32.768 | 5 | −225.82507 |  | 0.0336 |
| VASP | r2scan+rvv10 | 600 | Sn4Te5 | 31.645 | 7 | −225.88027 | −0.003 | 0.0046 |
| VASP | r2scan+rvv10 | 600 | Sn4Te5 | 31.645 | 27 | −225.80692 | 0.174 | 0.1359 |
| VASP | r2scan+rvv10 (spin) | 500 | Sr1Ti1O3 | 11.953 | 10 | −69.40312 |  | 0.0000 |
| VASP | r2scan+rvv10 | 600 | Sr1Ti1O3 | 11.838 | 8 | −69.41025 | 0.042 | 0.0000 |
| VASP | r2scan+rvv10 | 600 | Sr1Ti1O3 | 11.838 | 28 | −69.42068 | −0.004 | 0.0000 |
